# More states and competing phases in DFT: Np5Ge4F28

DFT here is VASP in r²SCAN+rVV10.

S5, as DFT relaxed it:
P1; a 8.258, b 8.394, c 9.711, α 65.5, β 72.4, γ 88.6
Np 0.452 0.406 0.047
Np 0.633 0.923 0.999
Np 0.975 0.606 0.963
Np 0.790 0.268 0.485
Np 0.143 0.113 0.933
Ge 0.793 0.626 0.613
Ge 0.403 0.872 0.643
Ge 0.367 0.529 0.437
Ge 0.149 0.945 0.386
F 0.628 0.122 0.438
F 0.710 0.394 0.672
F 0.967 0.054 0.474
F 0.592 0.467 0.432
F 0.281 0.013 0.492
F 0.004 0.404 0.479
F 0.802 0.733 0.116
F 0.500 0.765 0.516
F 0.503 0.695 0.008
F 0.711 0.451 0.055
F 0.219 0.538 0.039
F 0.365 0.324 0.892
F 0.908 0.412 0.228
F 0.656 0.071 0.740
F 0.363 0.980 0.009
F 0.833 0.815 0.832
F 0.122 0.857 0.917
F 0.473 0.759 0.256
F 0.386 0.421 0.291
F 0.237 0.172 0.217
F 0.595 0.604 0.787
F 0.914 0.545 0.757
F 0.888 0.100 0.896
F 0.200 0.693 0.729
F 0.580 0.155 0.067
F 0.035 0.341 0.972
F 0.275 0.218 0.686
F 0.010 0.977 0.180
Np has 7 to 9 F at 2.10–2.45 Å; Ge has 3 F at 1.81–2.00 Å.

The relaxation of S5 on the coarser k-mesh, printed by the script:
step   energy/eV  volume/Å³  force/(eV/Å)  pressure/GPa  cycles
   1  -671.37249    655.184        0.6034        -3.042     128
   2  -671.41325    655.184        0.6049        -3.007     120
   3  -671.56928    642.157        0.5882         -2.57      51
   4  -671.76397    627.933        0.5027        -1.714      52
   5  -671.90555    616.676        0.3534        -0.962      38
   6  -671.97385    605.218        0.3673        -0.518      33
   7  -672.00653    593.254        0.2404        -0.044      28
   8  -672.00883    583.627        0.2131         0.416      29
   9   -672.0076    581.985        0.3319         0.522      36
  10   -672.0097    581.931        0.3227         0.287      27
  11  -672.02337    584.085        0.1903         0.502      46
  12  -672.02571     582.81        0.1748        -0.004      41
  13  -672.03231    579.832        0.2525         0.445      26
  14  -672.03248    580.641        0.1775        -0.032      27
  15  -672.04606    582.569         0.094         0.266      29
  16  -672.04584    580.409        0.1528         0.218      22
  17  -672.04788     580.16        0.0835         0.358      12
  18  -672.05088    580.813        0.0469         0.266      22
  19  -672.05113    580.016        0.0643         0.253      27
  20  -672.04921     578.12         0.049         0.335      27
  21  -672.05017    577.949        0.0571          0.32      12
  22  -672.05182    578.851        0.0629         0.452      12
  23  -672.05441     579.81        0.0279         0.274      21

VASP's OSZICAR for S5, on the final 3×3×3 k-mesh:
       N       E                     dE             d eps       ncg     rms          rms(c)
DAV:   1     0.699480911972E+04    0.69948E+04   -0.14309E+05 16640   0.350E+03
DAV:   2     0.171607214733E+04   -0.52787E+04   -0.47182E+04 13450   0.143E+03
DAV:   3    -0.260859460022E+03   -0.19769E+04   -0.17172E+04 17980   0.496E+02
DAV:   4    -0.733049054613E+03   -0.47219E+03   -0.44492E+03 17830   0.260E+02
DAV:   5    -0.778406320515E+03   -0.45357E+02   -0.44883E+02 20790   0.100E+02
DAV:   6    -0.781458009894E+03   -0.30517E+01   -0.30396E+01 23030   0.243E+01    0.404E+01
DAV:   7    -0.671765335249E+03    0.10969E+03   -0.21541E+01 16000   0.326E+01    0.449E+01
DAV:   8    -0.671847991711E+03   -0.82656E-01   -0.80980E+00 19000   0.128E+01    0.432E+01
DAV:   9    -0.669688131449E+03    0.21599E+01   -0.42664E+01 20800   0.411E+01    0.285E+01
DAV:  10    -0.669061407795E+03    0.62672E+00   -0.46250E+00 16310   0.126E+01    0.213E+01
DAV:  11    -0.668774836089E+03    0.28657E+00   -0.16979E+00 20260   0.649E+00    0.174E+01
DAV:  12    -0.669650116390E+03   -0.87528E+00   -0.14862E+00 21220   0.513E+00    0.148E+01
DAV:  13    -0.669657863969E+03   -0.77476E-02   -0.58384E-01 20640   0.406E+00    0.122E+01
DAV:  14    -0.670480839973E+03   -0.82298E+00   -0.61101E+00 19450   0.834E+00    0.127E+01
DAV:  15    -0.670593809049E+03   -0.11297E+00   -0.44762E-01 19030   0.302E+00    0.123E+01
DAV:  16    -0.670497198385E+03    0.96611E-01   -0.20199E-01 21310   0.348E+00    0.667E+00
DAV:  17    -0.671003854586E+03   -0.50666E+00   -0.36788E+00 21260   0.456E+00    0.412E+00
DAV:  18    -0.671277568812E+03   -0.27371E+00   -0.26499E-01 21370   0.226E+00    0.315E+00
DAV:  19    -0.671569043961E+03   -0.29148E+00   -0.20652E-01 22520   0.218E+00    0.223E+00
DAV:  20    -0.671719581563E+03   -0.15054E+00   -0.88236E-02 21870   0.187E+00    0.161E+00
DAV:  21    -0.671801262322E+03   -0.81681E-01   -0.47948E-02 20930   0.145E+00    0.117E+00
DAV:  22    -0.671850519028E+03   -0.49257E-01   -0.24198E-02 21190   0.992E-01    0.873E-01
DAV:  23    -0.671885474358E+03   -0.34955E-01   -0.20383E-02 21760   0.108E+00    0.614E-01
DAV:  24    -0.671909540973E+03   -0.24067E-01   -0.17954E-02 21170   0.720E-01    0.513E-01
DAV:  25    -0.671930151304E+03   -0.20610E-01   -0.90219E-03 19170   0.511E-01    0.428E-01
DAV:  26    -0.671943464026E+03   -0.13313E-01   -0.55716E-03 18360   0.412E-01    0.382E-01
DAV:  27    -0.671959072798E+03   -0.15609E-01   -0.45417E-03 20590   0.389E-01    0.347E-01
DAV:  28    -0.671969537245E+03   -0.10464E-01   -0.36872E-03 20430   0.286E-01    0.339E-01
DAV:  29    -0.671986539471E+03   -0.17002E-01   -0.52882E-03 20210   0.465E-01    0.308E-01
DAV:  30    -0.672001198354E+03   -0.14659E-01   -0.68634E-03 21530   0.458E-01    0.280E-01
DAV:  31    -0.672015350210E+03   -0.14152E-01   -0.63392E-03 20420   0.465E-01    0.255E-01
DAV:  32    -0.672026012163E+03   -0.10662E-01   -0.55932E-03 20850   0.418E-01    0.223E-01
DAV:  33    -0.672027474021E+03   -0.14619E-02   -0.27546E-03 20950   0.271E-01    0.222E-01
DAV:  34    -0.672041394786E+03   -0.13921E-01   -0.97949E-03 19560   0.642E-01    0.156E-01
DAV:  35    -0.672044646546E+03   -0.32518E-02   -0.48408E-03 22380   0.254E-01    0.133E-01
DAV:  36    -0.672047850702E+03   -0.32042E-02   -0.18737E-03 18570   0.274E-01    0.114E-01
DAV:  37    -0.672048765993E+03   -0.91529E-03   -0.20590E-03 21450   0.211E-01    0.130E-01
DAV:  38    -0.672049197304E+03   -0.43131E-03   -0.89448E-04 18140   0.169E-01    0.833E-02
DAV:  39    -0.672050301131E+03   -0.11038E-02   -0.61459E-04 14970   0.156E-01    0.756E-02
DAV:  40    -0.672050853109E+03   -0.55198E-03   -0.40299E-04 17910   0.117E-01    0.716E-02
DAV:  41    -0.672051297516E+03   -0.44441E-03   -0.20617E-04 14770   0.695E-02    0.465E-02
DAV:  42    -0.672051764150E+03   -0.46663E-03   -0.22773E-04 13400   0.875E-02    0.375E-02
DAV:  43    -0.672052110255E+03   -0.34610E-03   -0.29506E-04 16570   0.819E-02    0.346E-02
DAV:  44    -0.672052386250E+03   -0.27600E-03   -0.19721E-04 13330   0.783E-02    0.325E-02
DAV:  45    -0.672052656462E+03   -0.27021E-03   -0.21129E-04 14640   0.751E-02    0.273E-02
DAV:  46    -0.672052882910E+03   -0.22645E-03   -0.29667E-04 15080   0.991E-02    0.281E-02
DAV:  47    -0.672053032147E+03   -0.14924E-03   -0.22053E-04 14900   0.576E-02    0.229E-02
DAV:  48    -0.672053132791E+03   -0.10064E-03   -0.11388E-04 11960   0.576E-02    0.214E-02
DAV:  49    -0.672053220676E+03   -0.87885E-04   -0.11197E-04 13510   0.559E-02    0.167E-02
DAV:  50    -0.672053278945E+03   -0.58269E-04   -0.81391E-05 13090   0.468E-02    0.137E-02
DAV:  51    -0.672053315582E+03   -0.36637E-04   -0.63106E-05 12170   0.370E-02    0.114E-02
DAV:  52    -0.672053334997E+03   -0.19415E-04   -0.23323E-05  9980   0.286E-02    0.910E-03
DAV:  53    -0.672053354039E+03   -0.19042E-04   -0.26500E-05  9230   0.308E-02    0.793E-03
DAV:  54    -0.672053361161E+03   -0.71220E-05   -0.20846E-05  9310   0.200E-02
   1 F= -.67205336E+03 E0= -.67205336E+03  d E =-.144797E-33  mag=    15.0000

S7, as DFT relaxed it:
P1; a 8.332, b 8.341, c 8.565, α 84.5, β 84.1, γ 86.8
Np 0.728 0.024 0.891
Np 0.087 0.970 0.242
Np 0.229 0.112 0.749
Np 0.163 0.496 0.087
Np 0.625 0.526 0.042
Ge 0.725 0.734 0.519
Ge 0.905 0.310 0.506
Ge 0.211 0.647 0.610
Ge 0.539 0.098 0.317
F 0.715 0.875 0.678
F 0.564 0.993 0.121
F 0.742 0.765 0.979
F 0.757 0.195 0.655
F 0.211 0.988 0.995
F 0.545 0.887 0.431
F 0.154 0.631 0.855
F 0.147 0.463 0.336
F 0.241 0.319 0.885
F 0.043 0.735 0.148
F 0.992 0.681 0.608
F 0.363 0.212 0.548
F 0.379 0.660 0.069
F 0.417 0.360 0.123
F 0.210 0.786 0.384
F 0.479 0.060 0.814
F 0.881 0.031 0.092
F 0.900 0.471 0.047
F 0.693 0.270 0.959
F 0.081 0.233 0.168
F 0.983 0.999 0.792
F 0.855 0.887 0.386
F 0.591 0.556 0.803
F 0.643 0.550 0.279
F 0.255 0.871 0.656
F 0.323 0.072 0.298
F 0.035 0.111 0.477
F 0.034 0.320 0.673
Np has 7 or 8 F at 2.08–2.41 Å; Ge has 3 or 4 F at 1.83–2.16 Å.

The relaxation of S7 on the coarser k-mesh, printed by the script:
step   energy/eV  volume/Å³  force/(eV/Å)  pressure/GPa  cycles
   1   -671.1893    648.699        0.4883            -3     163
   2  -671.35876    635.805        0.4997        -2.555      69
   3  -671.36006    635.805        0.5019        -2.551       5
   4  -671.48269    623.166          0.51        -2.107      32
   5  -671.72421    606.158        0.3433        -1.173      30
   6  -671.72776    606.158        0.3452        -1.141      76
   7  -671.76012    594.114        0.3465        -0.616      36
   8  -671.83704    592.745        0.2129        -0.424      28
   9  -671.86862    591.823        0.1532        -0.128      26
  10  -671.87679     590.21        0.1051         0.076      21
  11  -671.87943    589.871        0.0492        -0.027      26
  12  -671.88042    590.059        0.0477        -0.044      27
  13  -671.88108    590.178        0.0741         0.059      28
  14  -671.88315    589.586        0.0492         0.008      28
  15    -671.884    588.725        0.0356          0.01      29

VASP's OSZICAR for S7, on the final 3×3×3 k-mesh:
DAV:   4    -0.733417104807E+03   -0.46451E+03   -0.43867E+03 17740   0.258E+02
DAV:   5    -0.778552496032E+03   -0.45135E+02   -0.44654E+02 20740   0.999E+01
DAV:   6    -0.781595868106E+03   -0.30434E+01   -0.30312E+01 23330   0.242E+01    0.401E+01
DAV:   7    -0.670216055612E+03    0.11138E+03   -0.19813E+01 15890   0.320E+01    0.317E+01
DAV:   8    -0.675059054301E+03   -0.48430E+01   -0.18392E+01 21010   0.210E+01    0.422E+01
DAV:   9    -0.672310364864E+03    0.27487E+01   -0.22120E+01 22110   0.317E+01    0.396E+01
DAV:  10    -0.669888906145E+03    0.24215E+01   -0.13249E+01 17790   0.136E+01    0.202E+01
DAV:  11    -0.669864167471E+03    0.24739E-01   -0.19966E+00 18320   0.690E+00    0.137E+01
DAV:  12    -0.670596189304E+03   -0.73202E+00   -0.86946E-01 20340   0.512E+00    0.111E+01
DAV:  13    -0.671305135191E+03   -0.70895E+00   -0.12969E+00 20600   0.928E+00    0.974E+00
DAV:  14    -0.671673494850E+03   -0.36836E+00   -0.71395E-01 19890   0.557E+00    0.107E+01
DAV:  15    -0.671217646104E+03    0.45585E+00   -0.21835E+00 20400   0.451E+00    0.362E+00
DAV:  16    -0.671466786244E+03   -0.24914E+00   -0.26470E-01 20200   0.251E+00    0.291E+00
DAV:  17    -0.671640916218E+03   -0.17413E+00   -0.86361E-02 22310   0.149E+00    0.225E+00
DAV:  18    -0.671693662618E+03   -0.52746E-01   -0.51434E-02 22420   0.135E+00    0.182E+00
DAV:  19    -0.671703873666E+03   -0.10211E-01   -0.43826E-02 21310   0.192E+00    0.126E+00
DAV:  20    -0.671712620024E+03   -0.87464E-02   -0.39324E-02 21200   0.144E+00    0.894E-01
DAV:  21    -0.671725626083E+03   -0.13006E-01   -0.20144E-02 21530   0.983E-01    0.647E-01
DAV:  22    -0.671743268275E+03   -0.17642E-01   -0.16423E-02 22140   0.966E-01    0.460E-01
DAV:  23    -0.671762683320E+03   -0.19415E-01   -0.16082E-02 21770   0.884E-01    0.371E-01
DAV:  24    -0.671778212932E+03   -0.15530E-01   -0.10687E-02 20500   0.587E-01    0.347E-01
DAV:  25    -0.671788538536E+03   -0.10326E-01   -0.47823E-03 18310   0.346E-01    0.337E-01
DAV:  26    -0.671798053014E+03   -0.95145E-02   -0.22255E-03 21490   0.244E-01    0.318E-01
DAV:  27    -0.671813256833E+03   -0.15204E-01   -0.42715E-03 20930   0.411E-01    0.281E-01
DAV:  28    -0.671829237544E+03   -0.15981E-01   -0.72651E-03 21240   0.542E-01    0.249E-01
DAV:  29    -0.671847398244E+03   -0.18161E-01   -0.13230E-02 21170   0.747E-01    0.233E-01
DAV:  30    -0.671848656380E+03   -0.12581E-02   -0.66401E-03 16730   0.242E-01    0.213E-01
DAV:  31    -0.671858469520E+03   -0.98131E-02   -0.60118E-03 19360   0.525E-01    0.194E-01
DAV:  32    -0.671864687533E+03   -0.62180E-02   -0.52394E-03 22310   0.381E-01    0.163E-01
DAV:  33    -0.671868499514E+03   -0.38120E-02   -0.34318E-03 22130   0.347E-01    0.154E-01
DAV:  34    -0.671869538957E+03   -0.10394E-02   -0.14337E-03 22510   0.201E-01    0.115E-01
DAV:  35    -0.671871988446E+03   -0.24495E-02   -0.10397E-03 19870   0.201E-01    0.104E-01
DAV:  36    -0.671874477185E+03   -0.24887E-02   -0.14206E-03 20500   0.200E-01    0.950E-02
DAV:  37    -0.671876932956E+03   -0.24558E-02   -0.17445E-03 20660   0.230E-01    0.865E-02
DAV:  38    -0.671879587773E+03   -0.26548E-02   -0.28170E-03 20310   0.306E-01    0.725E-02
DAV:  39    -0.671880791376E+03   -0.12036E-02   -0.17921E-03 20890   0.181E-01    0.657E-02
DAV:  40    -0.671881418683E+03   -0.62731E-03   -0.64833E-04 17060   0.134E-01    0.619E-02
DAV:  41    -0.671882552288E+03   -0.11336E-02   -0.14374E-03 19750   0.221E-01    0.482E-02
DAV:  42    -0.671882741855E+03   -0.18957E-03   -0.46042E-04 14400   0.920E-02    0.482E-02
DAV:  43    -0.671883230162E+03   -0.48831E-03   -0.45493E-04 16390   0.125E-01    0.416E-02
DAV:  44    -0.671883451131E+03   -0.22097E-03   -0.30428E-04 16600   0.712E-02    0.370E-02
DAV:  45    -0.671883706364E+03   -0.25523E-03   -0.40601E-04 16610   0.114E-01    0.328E-02
DAV:  46    -0.671883813311E+03   -0.10695E-03   -0.17920E-04 14950   0.549E-02    0.274E-02
DAV:  47    -0.671883869978E+03   -0.56667E-04   -0.38010E-05 11330   0.396E-02    0.234E-02
DAV:  48    -0.671883943882E+03   -0.73904E-04   -0.43366E-05 11530   0.385E-02    0.190E-02
DAV:  49    -0.671884018360E+03   -0.74478E-04   -0.88113E-05 12880   0.531E-02    0.195E-02
DAV:  50    -0.671884068951E+03   -0.50590E-04   -0.52625E-05 12750   0.339E-02    0.160E-02
DAV:  51    -0.671884098555E+03   -0.29604E-04   -0.23277E-05  9200   0.275E-02    0.156E-02
DAV:  52    -0.671884159054E+03   -0.60499E-04   -0.61327E-05 11920   0.410E-02    0.133E-02
DAV:  53    -0.671884183660E+03   -0.24606E-04   -0.37047E-05 11290   0.260E-02    0.129E-02
DAV:  54    -0.671884208755E+03   -0.25095E-04   -0.14147E-05  8680   0.250E-02    0.119E-02
DAV:  55    -0.671884253074E+03   -0.44319E-04   -0.34654E-05 11440   0.386E-02    0.996E-03
DAV:  56    -0.671884281041E+03   -0.27966E-04   -0.38263E-05 11380   0.321E-02    0.936E-03
DAV:  57    -0.671884310072E+03   -0.29031E-04   -0.40482E-05 10340   0.402E-02    0.898E-03
DAV:  58    -0.671884329520E+03   -0.19449E-04   -0.46411E-05 10960   0.315E-02    0.797E-03
DAV:  59    -0.671884346683E+03   -0.17163E-04   -0.22619E-05  9490   0.270E-02    0.790E-03
DAV:  60    -0.671884364327E+03   -0.17644E-04   -0.29271E-05 10820   0.340E-02    0.673E-03
DAV:  61    -0.671884377585E+03   -0.13258E-04   -0.24754E-05 10380   0.274E-02    0.631E-03
DAV:  62    -0.671884387231E+03   -0.96457E-05   -0.18442E-05  9330   0.223E-02
   1 F= -.67188439E+03 E0= -.67188439E+03  d E =-.206695E-39  mag=    15.0000

S12, as DFT relaxed it:
P1; a 8.087, b 8.315, c 8.649, α 81.8, β 87.3, γ 84.9
Np 0.907 0.731 0.040
Np 0.273 0.098 0.953
Np 0.763 0.222 0.068
Np 0.043 0.166 0.505
Np 0.001 0.626 0.550
Ge 0.481 0.671 0.805
Ge 0.531 0.852 0.332
Ge 0.552 0.283 0.640
Ge 0.353 0.464 0.204
F 0.685 0.720 0.867
F 0.140 0.585 0.069
F 0.004 0.704 0.795
F 0.633 0.736 0.175
F 0.016 0.231 0.958
F 0.468 0.513 0.998
F 0.775 0.166 0.572
F 0.295 0.154 0.445
F 0.944 0.171 0.265
F 0.147 0.052 0.737
F 0.497 0.080 0.734
F 0.576 0.320 0.238
F 0.995 0.367 0.666
F 0.054 0.425 0.384
F 0.319 0.323 0.804
F 0.822 0.477 0.075
F 0.087 0.917 0.059
F 0.023 0.902 0.504
F 0.930 0.722 0.295
F 0.361 0.943 0.197
F 0.798 0.988 0.957
F 0.374 0.831 0.917
F 0.744 0.627 0.567
F 0.256 0.617 0.527
F 0.683 0.322 0.816
F 0.266 0.284 0.136
F 0.522 0.140 0.015
F 0.686 0.007 0.261
Np has 7 to 9 F at 2.06–2.57 Å; Ge has 3 or 4 F at 1.85–2.21 Å.

The relaxation of S12 on the coarser k-mesh, printed by the script:
step   energy/eV  volume/Å³  force/(eV/Å)  pressure/GPa  cycles
   1  -671.28491    635.792        0.5423        -3.096       5
   2  -671.28491    635.792        0.5421        -3.092      82
   3  -671.44009    623.144        0.5429        -2.658      44
   4  -671.63454    610.657        0.4556        -2.164      40
   5  -671.83894    599.017        0.3553        -1.493      51
   6   -671.9465    588.089        0.2863        -0.836      38
   7  -672.00924    579.862        0.2931        -0.119      26
   8   -672.0346    574.685        0.2806         0.046      48
   9  -672.03613    570.726        0.2571         0.539      33
  10  -672.05146     572.48        0.1498         0.181      28
  11  -672.05019    574.573        0.1233         -0.28      54
  12   -672.0582     573.55        0.0807         0.011      21
  13  -672.05872    571.994        0.1002         0.039      37
  14   -672.0539    571.994        0.0942         0.069      78
  15  -672.03758    583.498        0.1021        -0.497      33
  16  -672.05718    572.974        0.0166         0.004      27

VASP's OSZICAR for S12, on the final 3×3×3 k-mesh:
DAV:  15    -0.671157261484E+03   -0.13910E+00   -0.66617E-02 17360   0.118E+00    0.464E+00
DAV:  16    -0.671674886884E+03   -0.51763E+00   -0.33648E-01 21940   0.422E+00    0.241E+00
DAV:  17    -0.671785610219E+03   -0.11072E+00   -0.14103E-01 20700   0.241E+00    0.198E+00
DAV:  18    -0.671849356047E+03   -0.63746E-01   -0.71266E-02 19770   0.224E+00    0.117E+00
DAV:  19    -0.671905203573E+03   -0.55848E-01   -0.45232E-02 21880   0.122E+00    0.860E-01
DAV:  20    -0.671945948427E+03   -0.40745E-01   -0.20404E-02 21550   0.991E-01    0.583E-01
DAV:  21    -0.671966211517E+03   -0.20263E-01   -0.14822E-02 21060   0.598E-01    0.452E-01
DAV:  22    -0.671978512607E+03   -0.12301E-01   -0.62041E-03 20520   0.612E-01    0.345E-01
DAV:  23    -0.671987656142E+03   -0.91435E-02   -0.43885E-03 20280   0.321E-01    0.304E-01
DAV:  24    -0.671996593105E+03   -0.89370E-02   -0.31326E-03 20410   0.317E-01    0.266E-01
DAV:  25    -0.672005873250E+03   -0.92801E-02   -0.31925E-03 21200   0.333E-01    0.238E-01
DAV:  26    -0.672014897205E+03   -0.90240E-02   -0.37485E-03 20960   0.397E-01    0.206E-01
DAV:  27    -0.672025066495E+03   -0.10169E-01   -0.54900E-03 20300   0.488E-01    0.180E-01
DAV:  28    -0.672028175471E+03   -0.31090E-02   -0.34371E-03 20990   0.246E-01    0.156E-01
DAV:  29    -0.672034177595E+03   -0.60021E-02   -0.36524E-03 21680   0.393E-01    0.135E-01
DAV:  30    -0.672036754971E+03   -0.25774E-02   -0.19870E-03 22250   0.239E-01    0.111E-01
DAV:  31    -0.672038968271E+03   -0.22133E-02   -0.76202E-04 18320   0.189E-01    0.100E-01
DAV:  32    -0.672040708071E+03   -0.17398E-02   -0.89259E-04 20550   0.161E-01    0.927E-02
DAV:  33    -0.672042122680E+03   -0.14146E-02   -0.35858E-04 15120   0.127E-01    0.879E-02
DAV:  34    -0.672043804870E+03   -0.16822E-02   -0.54233E-04 18060   0.154E-01    0.833E-02
DAV:  35    -0.672045504498E+03   -0.16996E-02   -0.71893E-04 16530   0.154E-01    0.808E-02
DAV:  36    -0.672047138654E+03   -0.16342E-02   -0.68989E-04 17570   0.161E-01    0.772E-02
DAV:  37    -0.672048968400E+03   -0.18297E-02   -0.13124E-03 17760   0.184E-01    0.721E-02
DAV:  38    -0.672051386528E+03   -0.24181E-02   -0.20977E-03 18860   0.290E-01    0.654E-02
DAV:  39    -0.672051872805E+03   -0.48628E-03   -0.12123E-03 16760   0.920E-02    0.614E-02
DAV:  40    -0.672053602156E+03   -0.17294E-02   -0.18196E-03 19560   0.283E-01    0.591E-02
DAV:  41    -0.672054187338E+03   -0.58518E-03   -0.73136E-04 18350   0.115E-01    0.462E-02
DAV:  42    -0.672054884811E+03   -0.69747E-03   -0.72437E-04 17780   0.175E-01    0.432E-02
DAV:  43    -0.672055131293E+03   -0.24648E-03   -0.35582E-04 16690   0.716E-02    0.311E-02
DAV:  44    -0.672055358509E+03   -0.22722E-03   -0.12790E-04 12570   0.731E-02    0.268E-02
DAV:  45    -0.672055575892E+03   -0.21738E-03   -0.23977E-04 15980   0.923E-02    0.245E-02
DAV:  46    -0.672055658926E+03   -0.83033E-04   -0.10409E-04 13650   0.427E-02    0.218E-02
DAV:  47    -0.672055786754E+03   -0.12783E-03   -0.95343E-05 11860   0.598E-02    0.201E-02
DAV:  48    -0.672055889050E+03   -0.10230E-03   -0.12834E-04 14400   0.573E-02    0.194E-02
DAV:  49    -0.672055981171E+03   -0.92121E-04   -0.11484E-04 12420   0.654E-02    0.165E-02
DAV:  50    -0.672056016257E+03   -0.35087E-04   -0.80831E-05 12100   0.424E-02    0.170E-02
DAV:  51    -0.672056072224E+03   -0.55967E-04   -0.35528E-05  9760   0.376E-02    0.151E-02
DAV:  52    -0.672056134766E+03   -0.62541E-04   -0.58830E-05 12510   0.417E-02    0.144E-02
DAV:  53    -0.672056198087E+03   -0.63321E-04   -0.62525E-05 12910   0.425E-02    0.129E-02
DAV:  54    -0.672056234919E+03   -0.36832E-04   -0.41459E-05 12180   0.296E-02    0.125E-02
DAV:  55    -0.672056253743E+03   -0.18824E-04   -0.24772E-05  9240   0.201E-02    0.121E-02
DAV:  56    -0.672056305457E+03   -0.51714E-04   -0.39305E-05 10760   0.367E-02    0.116E-02
DAV:  57    -0.672056321900E+03   -0.16443E-04   -0.19473E-05 11100   0.200E-02    0.111E-02
DAV:  58    -0.672056356529E+03   -0.34629E-04   -0.21849E-05  9660   0.268E-02    0.107E-02
DAV:  59    -0.672056399717E+03   -0.43188E-04   -0.42969E-05 12390   0.328E-02    0.102E-02
DAV:  60    -0.672056433168E+03   -0.33450E-04   -0.41099E-05 12700   0.277E-02    0.989E-03
DAV:  61    -0.672056468056E+03   -0.34889E-04   -0.29354E-05 10570   0.284E-02    0.938E-03
DAV:  62    -0.672056518338E+03   -0.50282E-04   -0.70711E-05 12610   0.445E-02    0.876E-03
DAV:  63    -0.672056557250E+03   -0.38912E-04   -0.71100E-05 14300   0.364E-02    0.851E-03
DAV:  64    -0.672056578239E+03   -0.20989E-04   -0.47606E-05 11210   0.217E-02    0.825E-03
DAV:  65    -0.672056605138E+03   -0.26899E-04   -0.25909E-05  9590   0.275E-02    0.761E-03
DAV:  66    -0.672056627374E+03   -0.22236E-04   -0.48413E-05 12260   0.238E-02    0.754E-03
DAV:  67    -0.672056640836E+03   -0.13463E-04   -0.15262E-05  9860   0.181E-02    0.720E-03
DAV:  68    -0.672056671491E+03   -0.30655E-04   -0.48680E-05 11820   0.360E-02    0.649E-03
DAV:  69    -0.672056702114E+03   -0.30623E-04   -0.91938E-05 14260   0.433E-02    0.627E-03
DAV:  70    -0.672056714522E+03   -0.12408E-04   -0.40000E-05 12600   0.211E-02    0.576E-03
DAV:  71    -0.672056742459E+03   -0.27937E-04   -0.76768E-05 11730   0.477E-02    0.518E-03
DAV:  72    -0.672056762042E+03   -0.19583E-04   -0.97233E-05 14810   0.439E-02    0.542E-03
DAV:  73    -0.672056771293E+03   -0.92511E-05   -0.34847E-05 12190   0.203E-02
   1 F= -.67205677E+03 E0= -.67205677E+03  d E =-.369401E-39  mag=    15.0000

S24, as DFT relaxed it:
P1; a 8.215, b 8.229, c 8.541, α 84.1, β 86.1, γ 84.2
Np 0.911 0.738 0.022
Np 0.279 0.096 0.949
Np 0.763 0.241 0.063
Np 0.037 0.177 0.507
Np 0.016 0.646 0.525
Ge 0.500 0.668 0.784
Ge 0.528 0.869 0.328
Ge 0.481 0.281 0.607
Ge 0.344 0.490 0.181
F 0.696 0.713 0.860
F 0.134 0.580 0.027
F 0.004 0.741 0.765
F 0.637 0.760 0.165
F 0.025 0.233 0.964
F 0.460 0.520 0.976
F 0.808 0.117 0.590
F 0.307 0.229 0.473
F 0.928 0.180 0.271
F 0.140 0.062 0.731
F 0.469 0.071 0.704
F 0.552 0.351 0.225
F 0.993 0.393 0.652
F 0.048 0.438 0.365
F 0.313 0.328 0.770
F 0.824 0.490 0.101
F 0.100 0.914 0.039
F 0.093 0.914 0.463
F 0.940 0.748 0.274
F 0.359 0.964 0.190
F 0.803 0.995 0.962
F 0.389 0.834 0.904
F 0.761 0.673 0.540
F 0.269 0.593 0.535
F 0.717 0.358 0.839
F 0.269 0.294 0.129
F 0.525 0.155 0.983
F 0.659 0.039 0.265
Np has 7 to 9 F at 2.06–2.54 Å; Ge has 3 or 4 F at 1.85–2.26 Å.

The relaxation of S24 on the coarser k-mesh, printed by the script:
step   energy/eV  volume/Å³  force/(eV/Å)  pressure/GPa  cycles
   1  -671.05155    636.451        0.5909        -3.095      46
   2  -671.19655    623.781        0.5968        -2.707      42
   3  -671.35976    609.859        0.5244        -1.978      43
   4  -671.51993    603.125        0.3222        -1.304      33
   5  -671.62767    597.216        0.1994        -0.713      68
   6   -671.6135    597.216        0.1899        -0.741      79
   7   -671.6952     585.34        0.3387        -0.123      81
   8  -671.73284    574.442        0.2517          0.44      34
   9  -671.78777    567.601        0.2251         0.655      38
  10  -671.85017    562.006        0.2514         0.729      28
  11  -671.89941    557.618        0.2947         0.728      29
  12   -671.9413    554.177        0.3455         0.835      28
  13  -671.97828    551.526        0.3563         0.865      41
  14   -672.0189    549.567        0.2981         1.039      30
  15  -672.05444    550.563        0.2324          1.22      68
  16  -672.05281    553.086         0.472         1.115      31
  17  -672.04609    550.563        0.2356         1.222      60
  18  -672.09217    561.642        0.2392          0.54      40
  19   -672.1244    567.955        0.1386        -0.004      54
  20  -672.13049    568.579        0.1091         0.058      30
  21  -672.13297    568.611        0.0629         0.051      23
  22  -672.13422    568.059        0.0302         0.051      20
  23   -672.1338    568.059        0.0876         0.044      70
  24  -672.12015     579.49        0.0779         -0.57      30
  25  -672.13915    569.427        0.0527         0.012      36
  26  -672.14085    571.171          0.04        -0.047      29
  27  -672.14177    570.363        0.0159         0.054      13

VASP's OSZICAR for S24, on the final 3×3×3 k-mesh:
DAV:  14    -0.671829904492E+03   -0.31063E+00   -0.11509E+00 19680   0.402E+00    0.105E+01
DAV:  15    -0.671864871886E+03   -0.34967E-01   -0.96764E-02 15800   0.120E+00    0.108E+01
DAV:  16    -0.671882262516E+03   -0.17391E-01   -0.21478E-02 21200   0.882E-01    0.107E+01
DAV:  17    -0.671866784514E+03    0.15478E-01   -0.24485E-01 20300   0.186E+00    0.104E+01
DAV:  18    -0.671930496677E+03   -0.63712E-01   -0.28940E-02 21400   0.974E-01    0.108E+01
DAV:  19    -0.671759702116E+03    0.17079E+00   -0.42842E-01 20480   0.349E+00    0.101E+01
DAV:  20    -0.671500324841E+03    0.25938E+00   -0.11799E-01 20750   0.250E+00    0.872E+00
DAV:  21    -0.671074273483E+03    0.42605E+00   -0.63324E-01 21140   0.377E+00    0.451E+00
DAV:  22    -0.671257120017E+03   -0.18285E+00   -0.17347E-01 20480   0.150E+00    0.452E+00
DAV:  23    -0.671336867064E+03   -0.79747E-01   -0.14942E-02 21390   0.721E-01    0.417E+00
DAV:  24    -0.671498196500E+03   -0.16133E+00   -0.32256E-02 21590   0.149E+00    0.343E+00
DAV:  25    -0.671641833567E+03   -0.14364E+00   -0.51358E-02 21830   0.162E+00    0.288E+00
DAV:  26    -0.671832743307E+03   -0.19091E+00   -0.67093E-02 21540   0.174E+00    0.203E+00
DAV:  27    -0.671892288810E+03   -0.59546E-01   -0.38196E-02 21370   0.139E+00    0.152E+00
DAV:  28    -0.671941022308E+03   -0.48733E-01   -0.23613E-02 21470   0.128E+00    0.113E+00
DAV:  29    -0.671980752622E+03   -0.39730E-01   -0.24377E-02 22030   0.103E+00    0.924E-01
DAV:  30    -0.672013806586E+03   -0.33054E-01   -0.11925E-02 20380   0.866E-01    0.788E-01
DAV:  31    -0.672041505807E+03   -0.27699E-01   -0.14064E-02 21620   0.771E-01    0.768E-01
DAV:  32    -0.672062299319E+03   -0.20794E-01   -0.84800E-03 20980   0.574E-01    0.760E-01
DAV:  33    -0.672075271367E+03   -0.12972E-01   -0.53150E-03 18200   0.502E-01    0.684E-01
DAV:  34    -0.672080019438E+03   -0.47481E-02   -0.42353E-03 20880   0.408E-01    0.629E-01
DAV:  35    -0.672086093315E+03   -0.60739E-02   -0.22625E-03 21250   0.316E-01    0.566E-01
DAV:  36    -0.672089998789E+03   -0.39055E-02   -0.21707E-03 21070   0.340E-01    0.465E-01
DAV:  37    -0.672097627603E+03   -0.76288E-02   -0.33584E-03 21230   0.422E-01    0.389E-01
DAV:  38    -0.672103600828E+03   -0.59732E-02   -0.38443E-03 21520   0.344E-01    0.340E-01
DAV:  39    -0.672107150267E+03   -0.35494E-02   -0.18065E-03 20100   0.220E-01    0.325E-01
DAV:  40    -0.672112709961E+03   -0.55597E-02   -0.25426E-03 20080   0.319E-01    0.323E-01
DAV:  41    -0.672115433617E+03   -0.27237E-02   -0.16848E-03 21970   0.199E-01    0.306E-01
DAV:  42    -0.672119139770E+03   -0.37062E-02   -0.17108E-03 19770   0.277E-01    0.269E-01
DAV:  43    -0.672122268004E+03   -0.31282E-02   -0.25138E-03 21770   0.281E-01    0.223E-01
DAV:  44    -0.672125722067E+03   -0.34541E-02   -0.25659E-03 20270   0.323E-01    0.173E-01
DAV:  45    -0.672128974514E+03   -0.32524E-02   -0.33002E-03 20420   0.322E-01    0.142E-01
DAV:  46    -0.672130614223E+03   -0.16397E-02   -0.17618E-03 20060   0.165E-01    0.127E-01
DAV:  47    -0.672132684638E+03   -0.20704E-02   -0.21337E-03 19940   0.230E-01    0.109E-01
DAV:  48    -0.672133819561E+03   -0.11349E-02   -0.10762E-03 19680   0.127E-01    0.101E-01
DAV:  49    -0.672135465395E+03   -0.16458E-02   -0.14170E-03 19690   0.217E-01    0.958E-02
DAV:  50    -0.672136481274E+03   -0.10159E-02   -0.97320E-04 20330   0.136E-01    0.877E-02
DAV:  51    -0.672137523341E+03   -0.10421E-02   -0.84036E-04 18940   0.169E-01    0.763E-02
DAV:  52    -0.672138590058E+03   -0.10667E-02   -0.15238E-03 20110   0.214E-01    0.673E-02
DAV:  53    -0.672138965726E+03   -0.37567E-03   -0.57917E-04 17940   0.893E-02    0.628E-02
DAV:  54    -0.672139565715E+03   -0.59999E-03   -0.57423E-04 18310   0.136E-01    0.555E-02
DAV:  55    -0.672140043667E+03   -0.47795E-03   -0.64361E-04 19260   0.132E-01    0.501E-02
DAV:  56    -0.672140455148E+03   -0.41148E-03   -0.69795E-04 18990   0.137E-01    0.442E-02
DAV:  57    -0.672140673358E+03   -0.21821E-03   -0.31579E-04 16650   0.712E-02    0.376E-02
DAV:  58    -0.672140865445E+03   -0.19209E-03   -0.18010E-04 12810   0.757E-02    0.355E-02
DAV:  59    -0.672141025533E+03   -0.16009E-03   -0.19431E-04 15830   0.649E-02    0.308E-02
DAV:  60    -0.672141158199E+03   -0.13267E-03   -0.15700E-04 13010   0.603E-02    0.288E-02
DAV:  61    -0.672141260413E+03   -0.10221E-03   -0.10737E-04 13680   0.468E-02    0.260E-02
DAV:  62    -0.672141387422E+03   -0.12701E-03   -0.31149E-04 14040   0.103E-01    0.201E-02
DAV:  63    -0.672141437897E+03   -0.50475E-04   -0.94349E-05 14340   0.399E-02    0.167E-02
DAV:  64    -0.672141483814E+03   -0.45918E-04   -0.30587E-05  9640   0.311E-02    0.152E-02
DAV:  65    -0.672141533141E+03   -0.49326E-04   -0.52116E-05 11660   0.368E-02    0.136E-02
DAV:  66    -0.672141602206E+03   -0.69066E-04   -0.11919E-04 12990   0.550E-02    0.115E-02
DAV:  67    -0.672141636802E+03   -0.34595E-04   -0.78273E-05 12980   0.354E-02    0.101E-02
DAV:  68    -0.672141670518E+03   -0.33716E-04   -0.69514E-05 10380   0.439E-02    0.851E-03
DAV:  69    -0.672141687444E+03   -0.16927E-04   -0.43190E-05 12390   0.273E-02    0.754E-03
DAV:  70    -0.672141699053E+03   -0.11609E-04   -0.14265E-05  8690   0.210E-02    0.670E-03
DAV:  71    -0.672141710205E+03   -0.11152E-04   -0.12739E-05  8900   0.206E-02    0.587E-03
DAV:  72    -0.672141718787E+03   -0.85812E-05   -0.10717E-05  9110   0.172E-02
   1 F= -.67214172E+03 E0= -.67214172E+03  d E =-.106864E-13  mag=    15.0000

S29, as DFT relaxed it:
P1; a 8.498, b 8.552, c 8.935, α 107.6, β 104.8, γ 91.1
Np 0.436 0.563 0.977
Np 0.941 0.419 0.012
Np 0.578 0.073 0.018
Np 0.793 0.229 0.549
Np 0.068 0.914 0.986
Ge 0.166 0.081 0.493
Ge 0.376 0.483 0.559
Ge 0.949 0.657 0.468
Ge 0.502 0.818 0.462
F 0.572 0.354 0.598
F 0.946 0.098 0.370
F 0.696 0.954 0.488
F 0.856 0.418 0.455
F 0.618 0.679 0.549
F 0.113 0.866 0.468
F 0.775 0.211 0.797
F 0.139 0.614 0.591
F 0.479 0.312 0.987
F 0.212 0.474 0.027
F 0.701 0.538 0.984
F 0.244 0.729 0.925
F 0.613 0.159 0.291
F 0.917 0.454 0.765
F 0.045 0.528 0.277
F 0.507 0.979 0.762
F 0.814 0.970 0.997
F 0.783 0.291 0.115
F 0.518 0.656 0.248
F 0.559 0.836 0.068
F 0.309 0.398 0.718
F 0.031 0.148 0.667
F 0.475 0.645 0.758
F 0.990 0.702 0.055
F 0.060 0.195 0.034
F 0.314 0.044 0.995
F 0.953 0.825 0.736
F 0.194 0.992 0.244
Np has 7 or 8 F at 2.09–2.36 Å; Ge has 3 F at 1.78–2.13 Å (uncounted ones from 2.20).

The relaxation of S29 on the coarser k-mesh, printed by the script:
step   energy/eV  volume/Å³  force/(eV/Å)  pressure/GPa  cycles
   1  -670.86822    646.017         0.618        -2.908      70
   2  -670.97523    633.458         0.648        -2.314     196
   3  -671.07538    633.458        0.6327        -2.417       5
   4  -671.17543    620.852        0.6306        -1.869      33
   5   -671.3843    609.922        0.4351        -1.147      39
   6  -671.50799    599.733        0.2476        -0.205      64
   7  -671.52463    596.576        0.2965         0.019      39
   8  -671.54547    594.188         0.093         0.126      41
   9  -671.55016    594.927        0.0834        -0.041      33
  10  -671.55347    595.028        0.0479        -0.065      28
  11  -671.55576    594.887        0.0316         0.019      28

VASP's OSZICAR for S29, on the final 3×3×3 k-mesh:
DAV:  21    -0.670787674998E+03    0.13211E-01   -0.10944E-03 22720   0.209E-01    0.118E+01
DAV:  22    -0.670773264785E+03    0.14410E-01   -0.76088E-03 20310   0.504E-01    0.118E+01
DAV:  23    -0.670767669186E+03    0.55956E-02   -0.41961E-02 19710   0.124E+00    0.120E+01
DAV:  24    -0.670802691341E+03   -0.35022E-01   -0.39422E-01 21620   0.220E+00    0.833E+00
DAV:  25    -0.670816455675E+03   -0.13764E-01   -0.89097E-01 20920   0.542E+00    0.537E+00
DAV:  26    -0.670879418795E+03   -0.62963E-01   -0.16384E-01 22050   0.305E+00    0.504E+00
DAV:  27    -0.670962158463E+03   -0.82740E-01   -0.10677E-01 19930   0.269E+00    0.454E+00
DAV:  28    -0.671004088180E+03   -0.41930E-01   -0.13578E-01 22030   0.214E+00    0.410E+00
DAV:  29    -0.671194056428E+03   -0.18997E+00   -0.15750E-01 19860   0.264E+00    0.349E+00
DAV:  30    -0.671253822446E+03   -0.59766E-01   -0.46288E-02 21120   0.112E+00    0.323E+00
DAV:  31    -0.671300279691E+03   -0.46457E-01   -0.25377E-02 21390   0.147E+00    0.262E+00
DAV:  32    -0.671349748234E+03   -0.49469E-01   -0.90133E-02 21350   0.302E+00    0.202E+00
DAV:  33    -0.671392954061E+03   -0.43206E-01   -0.60487E-02 21910   0.171E+00    0.189E+00
DAV:  34    -0.671420809941E+03   -0.27856E-01   -0.20494E-02 21080   0.134E+00    0.174E+00
DAV:  35    -0.671464237208E+03   -0.43427E-01   -0.32935E-02 21890   0.159E+00    0.187E+00
DAV:  36    -0.671474238468E+03   -0.10001E-01   -0.26786E-02 21510   0.799E-01    0.199E+00
DAV:  37    -0.671492568553E+03   -0.18330E-01   -0.63948E-03 20880   0.566E-01    0.196E+00
DAV:  38    -0.671506615731E+03   -0.14047E-01   -0.10587E-02 20620   0.841E-01    0.176E+00
DAV:  39    -0.671522898967E+03   -0.16283E-01   -0.53464E-03 20780   0.521E-01    0.170E+00
DAV:  40    -0.671533595031E+03   -0.10696E-01   -0.33837E-03 19280   0.402E-01    0.162E+00
DAV:  41    -0.671540427180E+03   -0.68321E-02   -0.19319E-03 20970   0.238E-01    0.158E+00
DAV:  42    -0.671539197275E+03    0.12299E-02   -0.13635E-03 20070   0.387E-01    0.153E+00
DAV:  43    -0.671540625546E+03   -0.14283E-02   -0.94884E-04 21240   0.188E-01    0.150E+00
DAV:  44    -0.671538840012E+03    0.17855E-02   -0.12088E-03 19280   0.347E-01    0.140E+00
DAV:  45    -0.671539806889E+03   -0.96688E-03   -0.94781E-04 21100   0.202E-01    0.136E+00
DAV:  46    -0.671539310977E+03    0.49591E-03   -0.61431E-04 16740   0.275E-01    0.130E+00
DAV:  47    -0.671539620695E+03   -0.30972E-03   -0.49191E-03 20730   0.753E-01    0.113E+00
DAV:  48    -0.671539967992E+03   -0.34730E-03   -0.33004E-03 20650   0.223E-01    0.106E+00
DAV:  49    -0.671540258414E+03   -0.29042E-03   -0.11363E-03 18470   0.291E-01    0.984E-01
DAV:  50    -0.671540957818E+03   -0.69940E-03   -0.36851E-03 20240   0.589E-01    0.842E-01
DAV:  51    -0.671540857576E+03    0.10024E-03   -0.27947E-03 20650   0.323E-01    0.760E-01
DAV:  52    -0.671541682385E+03   -0.82481E-03   -0.11316E-03 20480   0.203E-01    0.698E-01
DAV:  53    -0.671542516421E+03   -0.83404E-03   -0.11601E-03 19780   0.184E-01    0.640E-01
DAV:  54    -0.671543016963E+03   -0.50054E-03   -0.56363E-04 20900   0.178E-01    0.588E-01
DAV:  55    -0.671543816986E+03   -0.80002E-03   -0.65813E-04 20290   0.147E-01    0.550E-01
DAV:  56    -0.671544454054E+03   -0.63707E-03   -0.40094E-04 15530   0.160E-01    0.509E-01
DAV:  57    -0.671545738121E+03   -0.12841E-02   -0.11656E-03 19830   0.255E-01    0.452E-01
DAV:  58    -0.671546996612E+03   -0.12585E-02   -0.13398E-03 20830   0.317E-01    0.375E-01
DAV:  59    -0.671547786265E+03   -0.78965E-03   -0.10722E-03 20870   0.136E-01    0.347E-01
DAV:  60    -0.671548739756E+03   -0.95349E-03   -0.48968E-04 14670   0.153E-01    0.312E-01
DAV:  61    -0.671549879441E+03   -0.11397E-02   -0.78763E-04 20380   0.197E-01    0.273E-01
DAV:  62    -0.671550870141E+03   -0.99070E-03   -0.27043E-03 19570   0.532E-01    0.159E-01
DAV:  63    -0.671551340707E+03   -0.47057E-03   -0.15332E-03 19110   0.135E-01    0.146E-01
DAV:  64    -0.671551900559E+03   -0.55985E-03   -0.21918E-04 15870   0.886E-02    0.128E-01
DAV:  65    -0.671552613992E+03   -0.71343E-03   -0.63692E-04 19190   0.173E-01    0.935E-02
DAV:  66    -0.671552866217E+03   -0.25223E-03   -0.43100E-04 19440   0.969E-02    0.735E-02
DAV:  67    -0.671553219098E+03   -0.35288E-03   -0.32900E-04 15510   0.158E-01    0.502E-02
DAV:  68    -0.671553472943E+03   -0.25384E-03   -0.36365E-04 20570   0.847E-02    0.421E-02
DAV:  69    -0.671553637220E+03   -0.16428E-03   -0.94686E-05 13460   0.616E-02    0.374E-02
DAV:  70    -0.671553715716E+03   -0.78496E-04   -0.58617E-05 11680   0.400E-02    0.344E-02
DAV:  71    -0.671553814558E+03   -0.98842E-04   -0.38010E-05 10320   0.426E-02    0.287E-02
DAV:  72    -0.671553893835E+03   -0.79277E-04   -0.69452E-05 12250   0.458E-02    0.257E-02
DAV:  73    -0.671553921825E+03   -0.27990E-04   -0.35627E-05 11410   0.249E-02    0.243E-02
DAV:  74    -0.671553958097E+03   -0.36272E-04   -0.13195E-05  8420   0.288E-02    0.219E-02
DAV:  75    -0.671553990209E+03   -0.32112E-04   -0.17508E-05  9290   0.277E-02    0.197E-02
DAV:  76    -0.671554011401E+03   -0.21192E-04   -0.14473E-05  9510   0.217E-02    0.179E-02
DAV:  77    -0.671554038873E+03   -0.27472E-04   -0.11317E-05  8380   0.246E-02    0.154E-02
DAV:  78    -0.671554051429E+03   -0.12555E-04   -0.12235E-05  9060   0.185E-02    0.142E-02
DAV:  79    -0.671554062053E+03   -0.10625E-04   -0.53402E-06  7250   0.173E-02
   1 F= -.67155406E+03 E0= -.67155406E+03  d E =-.291329E-20  mag=    15.0000

S31, as DFT relaxed it:
P1; a 8.370, b 8.522, c 9.715, α 66.6, β 68.1, γ 87.9
Np 0.574 0.406 0.971
Np 0.032 0.541 0.037
Np 0.421 0.917 0.968
Np 0.213 0.749 0.497
Np 0.897 0.047 0.027
Ge 0.816 0.907 0.524
Ge 0.676 0.561 0.479
Ge 0.065 0.302 0.474
Ge 0.560 0.237 0.383
F 0.476 0.703 0.493
F 0.993 0.790 0.412
F 0.308 0.008 0.397
F 0.126 0.487 0.541
F 0.506 0.394 0.512
F 0.945 0.118 0.387
F 0.539 0.053 0.719
F 0.836 0.324 0.559
F 0.227 0.776 0.930
F 0.810 0.547 0.953
F 0.290 0.439 0.019
F 0.799 0.294 0.857
F 0.147 0.993 0.062
F 0.159 0.614 0.767
F 0.773 0.393 0.262
F 0.666 0.949 0.997
F 0.443 0.179 0.975
F 0.072 0.497 0.269
F 0.471 0.403 0.237
F 0.644 0.188 0.154
F 0.539 0.691 0.929
F 0.980 0.862 0.636
F 0.592 0.505 0.710
F 0.003 0.288 0.028
F 0.893 0.755 0.090
F 0.337 0.771 0.238
F 0.053 0.094 0.787
F 0.783 0.941 0.288
Np has 7 or 8 F at 2.06–2.44 Å; Ge has 3 or 4 F at 1.82–2.28 Å (uncounted ones from 2.31).

The relaxation of S31 on the coarser k-mesh, printed by the script:
step   energy/eV  volume/Å³  force/(eV/Å)  pressure/GPa  cycles
   1  -670.77591    642.962        0.6008        -2.851     115
   2  -670.85897    642.962        0.5876        -2.907       5
   3  -670.99582    630.588        0.5823        -2.492      25
   4  -671.22146    618.004        0.4456         -1.96      34
   5   -671.3991     605.51        0.3052        -1.365      35
   6   -671.4011     605.51        0.3059        -1.366      79
   7  -671.44121    593.456        0.3196        -0.801      25
   8  -671.53751     589.25        0.2616        -0.514      28
   9  -671.57227    587.472        0.1603        -0.058      36
  10  -671.58125    586.515        0.0591        -0.006      26
  11  -671.58279    585.077        0.2566        -0.106      34
  12   -671.5847    584.329        0.1145         0.053      23
  13  -671.58825    584.918        0.0347         -0.02      21

VASP's OSZICAR for S31, on the final 3×3×3 k-mesh:
       N       E                     dE             d eps       ncg     rms          rms(c)
DAV:   1     0.693522890723E+04    0.69352E+04   -0.14250E+05 16890   0.347E+03
DAV:   2     0.168794475086E+04   -0.52473E+04   -0.46832E+04 13560   0.143E+03
DAV:   3    -0.269497427424E+03   -0.19574E+04   -0.17008E+04 18020   0.493E+02
DAV:   4    -0.732746016414E+03   -0.46325E+03   -0.43734E+03 17710   0.258E+02
DAV:   5    -0.778228549885E+03   -0.45483E+02   -0.44988E+02 20740   0.100E+02
DAV:   6    -0.781296050731E+03   -0.30675E+01   -0.30554E+01 23280   0.243E+01    0.398E+01
DAV:   7    -0.669892841645E+03    0.11140E+03   -0.19646E+01 15870   0.316E+01    0.304E+01
DAV:   8    -0.673888223188E+03   -0.39954E+01   -0.18122E+01 21270   0.222E+01    0.395E+01
DAV:   9    -0.670572060559E+03    0.33162E+01   -0.24780E+01 22380   0.289E+01    0.328E+01
DAV:  10    -0.669431925119E+03    0.11401E+01   -0.10354E+01 17490   0.118E+01    0.150E+01
DAV:  11    -0.669836467138E+03   -0.40454E+00   -0.10068E+00 18050   0.756E+00    0.128E+01
DAV:  12    -0.670707536661E+03   -0.87107E+00   -0.10411E+00 20980   0.808E+00    0.666E+00
DAV:  13    -0.671174257578E+03   -0.46672E+00   -0.63966E-01 22480   0.556E+00    0.339E+00
DAV:  14    -0.671371334456E+03   -0.19708E+00   -0.22323E-01 18880   0.394E+00    0.239E+00
DAV:  15    -0.671424112704E+03   -0.52778E-01   -0.13057E-01 22300   0.217E+00    0.170E+00
DAV:  16    -0.671438020131E+03   -0.13907E-01   -0.40384E-02 20180   0.128E+00    0.124E+00
DAV:  17    -0.671454231269E+03   -0.16211E-01   -0.25515E-02 20470   0.116E+00    0.813E-01
DAV:  18    -0.671467679253E+03   -0.13448E-01   -0.19595E-02 20630   0.923E-01    0.599E-01
DAV:  19    -0.671477798253E+03   -0.10119E-01   -0.11524E-02 21370   0.521E-01    0.508E-01
DAV:  20    -0.671489411111E+03   -0.11613E-01   -0.38629E-03 22060   0.481E-01    0.431E-01
DAV:  21    -0.671504325405E+03   -0.14914E-01   -0.89225E-03 22260   0.602E-01    0.373E-01
DAV:  22    -0.671520879724E+03   -0.16554E-01   -0.10507E-02 22080   0.613E-01    0.335E-01
DAV:  23    -0.671537366472E+03   -0.16487E-01   -0.10119E-02 21430   0.513E-01    0.300E-01
DAV:  24    -0.671557822966E+03   -0.20456E-01   -0.15927E-02 20890   0.669E-01    0.254E-01
DAV:  25    -0.671566250957E+03   -0.84280E-02   -0.84736E-03 21820   0.374E-01    0.229E-01
DAV:  26    -0.671577781976E+03   -0.11531E-01   -0.10633E-02 21040   0.581E-01    0.188E-01
DAV:  27    -0.671577655740E+03    0.12624E-03   -0.24397E-03 20370   0.290E-01    0.179E-01
DAV:  28    -0.671582995196E+03   -0.53395E-02   -0.62730E-03 19690   0.469E-01    0.146E-01
DAV:  29    -0.671584206506E+03   -0.12113E-02   -0.18692E-03 21240   0.172E-01    0.113E-01
DAV:  30    -0.671585322108E+03   -0.11156E-02   -0.48775E-04 17420   0.141E-01    0.968E-02
DAV:  31    -0.671586359510E+03   -0.10374E-02   -0.79382E-04 21110   0.192E-01    0.776E-02
DAV:  32    -0.671586824686E+03   -0.46518E-03   -0.37840E-04 18810   0.959E-02    0.654E-02
DAV:  33    -0.671587815123E+03   -0.99044E-03   -0.95198E-04 18530   0.221E-01    0.529E-02
DAV:  34    -0.671588268985E+03   -0.45386E-03   -0.53178E-04 20620   0.127E-01    0.437E-02
DAV:  35    -0.671588768124E+03   -0.49914E-03   -0.46317E-04 18180   0.143E-01    0.367E-02
DAV:  36    -0.671589043062E+03   -0.27494E-03   -0.44160E-04 18380   0.110E-01    0.320E-02
DAV:  37    -0.671589193311E+03   -0.15025E-03   -0.22380E-04 15860   0.869E-02    0.275E-02
DAV:  38    -0.671589260567E+03   -0.67256E-04   -0.11501E-04 14310   0.664E-02    0.243E-02
DAV:  39    -0.671589297572E+03   -0.37005E-04   -0.93149E-05 12210   0.459E-02    0.198E-02
DAV:  40    -0.671589331727E+03   -0.34155E-04   -0.30520E-05 10380   0.334E-02    0.146E-02
DAV:  41    -0.671589349188E+03   -0.17460E-04   -0.31898E-05  9100   0.262E-02    0.126E-02
DAV:  42    -0.671589363603E+03   -0.14415E-04   -0.10270E-05  8090   0.202E-02    0.111E-02
DAV:  43    -0.671589381145E+03   -0.17542E-04   -0.91770E-06  8380   0.227E-02    0.981E-03
DAV:  44    -0.671589396674E+03   -0.15529E-04   -0.15825E-05  9550   0.207E-02    0.955E-03
DAV:  45    -0.671589410700E+03   -0.14026E-04   -0.13817E-05  9530   0.242E-02    0.830E-03
DAV:  46    -0.671589419682E+03   -0.89814E-05   -0.88747E-06  8800   0.181E-02
   1 F= -.67158942E+03 E0= -.67158942E+03  d E =-.119524E-32  mag=    15.0000

S207, as DFT relaxed it:
P1; a 9.068, b 9.069, c 9.150, α 105.4, β 105.5, γ 117.6
Np 0.101 0.714 0.877
Np 0.837 0.224 0.122
Np 0.277 0.400 0.607
Np 0.792 0.668 0.391
Np 0.745 0.745 0.000
Ge 0.808 0.128 0.656
Ge 0.474 0.152 0.344
Ge 0.377 0.029 0.681
Ge 0.347 0.697 0.317
F 0.286 0.209 0.417
F 0.635 0.217 0.923
F 0.291 0.709 0.077
F 0.794 0.870 0.584
F 0.895 0.605 0.602
F 0.004 0.295 0.398
F 0.897 0.497 0.290
F 0.206 0.606 0.709
F 0.623 0.906 0.950
F 0.594 0.545 0.715
F 0.831 0.878 0.285
F 0.956 0.673 0.050
F 0.434 0.565 0.897
F 0.666 0.537 0.102
F 0.961 0.061 0.130
F 0.933 0.833 0.871
F 0.272 0.005 0.129
F 0.879 0.143 0.872
F 0.360 0.229 0.731
F 0.499 0.631 0.269
F 0.373 0.590 0.494
F 0.623 0.128 0.212
F 0.914 0.410 0.788
F 0.096 0.877 0.507
F 0.545 0.370 0.317
F 0.276 0.959 0.826
F 0.134 0.450 0.176
F 0.052 0.229 0.682
Np has 8 F at 2.16–2.41 Å; Ge has 4 F at 1.85–2.20 Å.

The relaxation of S207 on the coarser k-mesh, printed by the script:
step   energy/eV  volume/Å³  force/(eV/Å)  pressure/GPa  cycles
   1  -671.36497    634.306        0.5805        -3.159      93
   2   -671.5028    621.703        0.5553        -2.776      41
   3  -671.74387    601.292        0.4727        -1.869      33
   4  -671.88505    587.053        0.2804        -0.964      29
   5  -671.94893    573.077        0.2598        -0.033      32
   6  -671.93562    572.641        0.3183         0.321      49
   7  -671.96551    572.679        0.1336         0.126      32
   8  -671.96023    575.888        0.1425         0.082      34
   9  -671.97024    573.176        0.0475          0.08      12
  10   -671.9697    573.571        0.0881         0.139      31
  11   -671.9717    573.294        0.0315         0.175      12
  12  -671.96869    573.294        0.2938         0.104      57
  13  -671.93951    584.835        0.2901        -0.614      21
  14   -671.9858    572.981        0.0722         0.032      28
  15  -671.98692    572.364        0.0257         0.077      24

VASP's OSZICAR for S207, on the final 3×3×3 k-mesh:
       N       E                     dE             d eps       ncg     rms          rms(c)
DAV:   1     0.699569037143E+04    0.69957E+04   -0.14305E+05 16930   0.352E+03
DAV:   2     0.171472541011E+04   -0.52810E+04   -0.47082E+04 13500   0.145E+03
DAV:   3    -0.262270443257E+03   -0.19770E+04   -0.17191E+04 17920   0.497E+02
DAV:   4    -0.731827476715E+03   -0.46956E+03   -0.44185E+03 17690   0.261E+02
DAV:   5    -0.778026022553E+03   -0.46199E+02   -0.45714E+02 20760   0.101E+02
DAV:   6    -0.781098401921E+03   -0.30724E+01   -0.30608E+01 23160   0.244E+01    0.407E+01
DAV:   7    -0.673857691414E+03    0.10724E+03   -0.21669E+01 16020   0.338E+01    0.410E+01
DAV:   8    -0.670274693908E+03    0.35830E+01   -0.50243E+00 18290   0.127E+01    0.339E+01
DAV:   9    -0.671162756074E+03   -0.88806E+00   -0.32864E+01 21280   0.370E+01    0.334E+01
DAV:  10    -0.669831540729E+03    0.13312E+01   -0.53690E+00 18340   0.172E+01    0.169E+01
DAV:  11    -0.670211167603E+03   -0.37963E+00   -0.31002E+00 17820   0.800E+00    0.134E+01
DAV:  12    -0.670637114429E+03   -0.42595E+00   -0.96231E-01 18000   0.571E+00    0.113E+01
DAV:  13    -0.671403259050E+03   -0.76614E+00   -0.13289E+00 19190   0.873E+00    0.534E+00
DAV:  14    -0.671750657084E+03   -0.34740E+00   -0.61698E-01 21050   0.438E+00    0.352E+00
DAV:  15    -0.671893794900E+03   -0.14314E+00   -0.16410E-01 19710   0.263E+00    0.210E+00
DAV:  16    -0.671906298515E+03   -0.12504E-01   -0.97963E-02 22240   0.248E+00    0.133E+00
DAV:  17    -0.671906458280E+03   -0.15976E-03   -0.41558E-02 21450   0.138E+00    0.950E-01
DAV:  18    -0.671913304080E+03   -0.68458E-02   -0.17171E-02 21630   0.822E-01    0.684E-01
DAV:  19    -0.671919319571E+03   -0.60155E-02   -0.94498E-03 21580   0.708E-01    0.487E-01
DAV:  20    -0.671924285927E+03   -0.49664E-02   -0.73146E-03 20460   0.562E-01    0.359E-01
DAV:  21    -0.671927940704E+03   -0.36548E-02   -0.63690E-03 18480   0.343E-01    0.291E-01
DAV:  22    -0.671930505351E+03   -0.25646E-02   -0.23524E-03 20840   0.242E-01    0.244E-01
DAV:  23    -0.671934010718E+03   -0.35054E-02   -0.17197E-03 21760   0.245E-01    0.193E-01
DAV:  24    -0.671937674171E+03   -0.36635E-02   -0.19851E-03 21160   0.289E-01    0.156E-01
DAV:  25    -0.671940211401E+03   -0.25372E-02   -0.15972E-03 18010   0.228E-01    0.130E-01
DAV:  26    -0.671943161909E+03   -0.29505E-02   -0.16393E-03 20220   0.254E-01    0.110E-01
DAV:  27    -0.671945523797E+03   -0.23619E-02   -0.20367E-03 21880   0.222E-01    0.104E-01
DAV:  28    -0.671946810817E+03   -0.12870E-02   -0.78195E-04 17020   0.136E-01    0.966E-02
DAV:  29    -0.671948646881E+03   -0.18361E-02   -0.10401E-03 19100   0.180E-01    0.911E-02
DAV:  30    -0.671949928981E+03   -0.12821E-02   -0.10478E-03 19800   0.150E-01    0.870E-02
DAV:  31    -0.671951478471E+03   -0.15495E-02   -0.11181E-03 19240   0.192E-01    0.756E-02
DAV:  32    -0.671952740232E+03   -0.12618E-02   -0.12215E-03 19920   0.186E-01    0.655E-02
DAV:  33    -0.671953608636E+03   -0.86840E-03   -0.82025E-04 19150   0.143E-01    0.568E-02
DAV:  34    -0.671955038963E+03   -0.14303E-02   -0.23056E-03 19680   0.265E-01    0.547E-02
DAV:  35    -0.671955386014E+03   -0.34705E-03   -0.71159E-04 18550   0.884E-02    0.525E-02
DAV:  36    -0.671956033351E+03   -0.64734E-03   -0.79127E-04 17570   0.156E-01    0.506E-02
DAV:  37    -0.671956586158E+03   -0.55281E-03   -0.11057E-03 21090   0.168E-01    0.440E-02
DAV:  38    -0.671956904016E+03   -0.31786E-03   -0.73707E-04 18410   0.124E-01    0.374E-02
DAV:  39    -0.671957111654E+03   -0.20764E-03   -0.44759E-04 16660   0.111E-01    0.313E-02
DAV:  40    -0.671957200885E+03   -0.89231E-04   -0.22716E-04 15280   0.661E-02    0.199E-02
DAV:  41    -0.671957302463E+03   -0.10158E-03   -0.24971E-04 14610   0.828E-02    0.164E-02
DAV:  42    -0.671957345514E+03   -0.43052E-04   -0.11613E-04 15310   0.486E-02    0.130E-02
DAV:  43    -0.671957381105E+03   -0.35590E-04   -0.68886E-05 11030   0.432E-02    0.121E-02
DAV:  44    -0.671957400278E+03   -0.19173E-04   -0.50435E-05 12960   0.292E-02    0.121E-02
DAV:  45    -0.671957413455E+03   -0.13177E-04   -0.15997E-05  8440   0.235E-02    0.113E-02
DAV:  46    -0.671957431205E+03   -0.17750E-04   -0.29344E-05  9360   0.315E-02    0.969E-03
DAV:  47    -0.671957439559E+03   -0.83544E-05   -0.18415E-05  8900   0.253E-02
   1 F= -.67195744E+03 E0= -.67195744E+03  d E =-.112919E-30  mag=    15.0000

NpF4, as DFT relaxed it:
C2/c; a 12.642, b 10.793, c 8.305, α 90.0, β 126.9, γ 90.0
Np 4e 0.000 0.215 0.250
Np 8f 0.794 0.428 0.668
F 4c 0.250 0.750 0.500
F 4e 0.000 0.601 0.250
F 8f 0.107 0.294 0.573
F 8f 0.618 0.554 0.453
F 8f 0.211 0.532 0.607
F 8f 0.877 0.623 0.708
F 8f 0.878 0.848 0.851
Np has 8 F at 2.21–2.32 Å.

The relaxation of NpF4 on the coarser k-mesh, printed by the script:
step   energy/eV  volume/Å³  force/(eV/Å)  pressure/GPa  cycles
   1  -685.03888    466.346        0.3575        -3.036      93
   2  -685.18552    452.174        0.1129         0.272      36
   3  -685.18867    453.044        0.0205         0.005      28

VASP's OSZICAR for NpF4, on the final 4×3×3 k-mesh:
       N       E                     dE             d eps       ncg     rms          rms(c)
DAV:   1     0.471626608261E+04    0.47163E+04   -0.12279E+05 10304   0.186E+03
DAV:   2     0.573765257771E+03   -0.41425E+04   -0.37334E+04 11552   0.899E+02
DAV:   3    -0.599594339949E+03   -0.11734E+04   -0.95942E+03 16096   0.367E+02
DAV:   4    -0.766265563855E+03   -0.16667E+03   -0.16271E+03 14752   0.149E+02
DAV:   5    -0.775241213319E+03   -0.89756E+01   -0.89276E+01 17664   0.417E+01
DAV:   6    -0.775916585187E+03   -0.67537E+00   -0.67413E+00 19912   0.776E+00    0.351E+01
DAV:   7    -0.679554021027E+03    0.96363E+02   -0.18856E+01 11896   0.242E+01    0.251E+01
DAV:   8    -0.682927599490E+03   -0.33736E+01   -0.44977E+01 15528   0.316E+01    0.143E+01
DAV:   9    -0.683717511632E+03   -0.78991E+00   -0.40294E+00 12696   0.112E+01    0.129E+01
DAV:  10    -0.684407327326E+03   -0.68982E+00   -0.97237E-01 17008   0.449E+00    0.797E+00
DAV:  11    -0.684930063349E+03   -0.52274E+00   -0.47848E-01 14648   0.490E+00    0.290E+00
DAV:  12    -0.685125026343E+03   -0.19496E+00   -0.40444E-01 15904   0.320E+00    0.106E+00
DAV:  13    -0.685144580241E+03   -0.19554E-01   -0.48997E-02 13312   0.109E+00    0.757E-01
DAV:  14    -0.685167660793E+03   -0.23081E-01   -0.24742E-02 17688   0.873E-01    0.431E-01
DAV:  15    -0.685174982980E+03   -0.73222E-02   -0.77626E-03 14896   0.356E-01    0.282E-01
DAV:  16    -0.685178909616E+03   -0.39266E-02   -0.31701E-03 17408   0.280E-01    0.158E-01
DAV:  17    -0.685180153863E+03   -0.12442E-02   -0.99861E-04 15576   0.156E-01    0.120E-01
DAV:  18    -0.685180999804E+03   -0.84594E-03   -0.43040E-04 16504   0.933E-02    0.950E-02
DAV:  19    -0.685181859918E+03   -0.86011E-03   -0.44139E-04 13008   0.923E-02    0.729E-02
DAV:  20    -0.685182515567E+03   -0.65565E-03   -0.41082E-04 14888   0.905E-02    0.630E-02
DAV:  21    -0.685182917945E+03   -0.40238E-03   -0.22066E-04 12416   0.678E-02    0.555E-02
DAV:  22    -0.685183597590E+03   -0.67965E-03   -0.52719E-04 12424   0.120E-01    0.449E-02
DAV:  23    -0.685184121051E+03   -0.52346E-03   -0.63344E-04 16072   0.125E-01    0.381E-02
DAV:  24    -0.685184389680E+03   -0.26863E-03   -0.27346E-04 13240   0.755E-02    0.351E-02
DAV:  25    -0.685184648279E+03   -0.25860E-03   -0.14712E-04 10480   0.733E-02    0.312E-02
DAV:  26    -0.685184789756E+03   -0.14148E-03   -0.10192E-04 12632   0.453E-02    0.307E-02
DAV:  27    -0.685184929626E+03   -0.13987E-03   -0.40314E-05  8440   0.394E-02    0.297E-02
DAV:  28    -0.685185237094E+03   -0.30747E-03   -0.21528E-04 12344   0.891E-02    0.285E-02
DAV:  29    -0.685185439579E+03   -0.20248E-03   -0.17880E-04 13704   0.658E-02    0.277E-02
DAV:  30    -0.685185804192E+03   -0.36461E-03   -0.36533E-04 11144   0.117E-01    0.263E-02
DAV:  31    -0.685186141294E+03   -0.33710E-03   -0.47417E-04 15320   0.117E-01    0.253E-02
DAV:  32    -0.685186343468E+03   -0.20217E-03   -0.23020E-04 12456   0.730E-02    0.247E-02
DAV:  33    -0.685186415173E+03   -0.71705E-04   -0.43508E-05  9160   0.315E-02    0.244E-02
DAV:  34    -0.685186556704E+03   -0.14153E-03   -0.63492E-05  8016   0.467E-02    0.236E-02
DAV:  35    -0.685186948229E+03   -0.39152E-03   -0.59588E-04 14024   0.142E-01    0.238E-02
DAV:  36    -0.685187013368E+03   -0.65139E-04   -0.14030E-04 11944   0.395E-02    0.233E-02
DAV:  37    -0.685187025650E+03   -0.12282E-04   -0.25390E-05  7416   0.187E-02    0.232E-02
DAV:  38    -0.685187506560E+03   -0.48091E-03   -0.10215E-03 13168   0.188E-01    0.256E-02
DAV:  39    -0.685188085412E+03   -0.57885E-03   -0.22688E-03 15488   0.276E-01    0.340E-02
DAV:  40    -0.685188236986E+03   -0.15157E-03   -0.52894E-04 14032   0.102E-01    0.307E-02
DAV:  41    -0.685188420631E+03   -0.18364E-03   -0.53356E-04 11784   0.864E-02    0.334E-02
DAV:  42    -0.685188613761E+03   -0.19313E-03   -0.54702E-04 12952   0.129E-01    0.345E-02
DAV:  43    -0.685188637465E+03   -0.23704E-04   -0.13519E-04  9712   0.371E-02    0.290E-02
DAV:  44    -0.685188811518E+03   -0.17405E-03   -0.75601E-04 13104   0.167E-01    0.307E-02
DAV:  45    -0.685188764668E+03    0.46850E-04   -0.16581E-04 10336   0.854E-02    0.180E-02
DAV:  46    -0.685188909680E+03   -0.14501E-03   -0.78128E-04 12328   0.171E-01    0.164E-02
DAV:  47    -0.685188955999E+03   -0.46319E-04   -0.42744E-04 14264   0.115E-01    0.112E-02
DAV:  48    -0.685188977538E+03   -0.21539E-04   -0.19237E-04  9584   0.364E-02    0.753E-03
DAV:  49    -0.685188990968E+03   -0.13431E-04   -0.14107E-04 10200   0.730E-02    0.838E-03
DAV:  50    -0.685188987087E+03    0.38810E-05   -0.40078E-05  8128   0.455E-02
   1 F= -.68518899E+03 E0= -.68518899E+03  d E =-.829681E-13  mag=    18.0000

NpF3, as DFT relaxed it:
P-3c1; a 7.077, b 7.077, c 7.253, α 90.0, β 90.0, γ 120.0
Np 6f 0.657 0.000 0.750
F 12g 0.370 0.058 0.581
F 4d 0.333 0.667 0.675
F 2a 0.000 0.000 0.750
Np has 9 F at 2.39–2.57 Å.

The relaxation of NpF3 on the coarser k-mesh, printed by the script:
step   energy/eV  volume/Å³  force/(eV/Å)  pressure/GPa  cycles
   1  -649.04423     314.38        0.1221         0.202      28
   2  -649.08444    314.483        0.0879         0.022      16
   3  -649.09667    314.622        0.0143         0.028      12

VASP's OSZICAR for NpF3, on the final 4×4×3 k-mesh:
       N       E                     dE             d eps       ncg     rms          rms(c)
DAV:   1     0.375549063708E+04    0.37555E+04   -0.10088E+05  5652   0.195E+03
DAV:   2     0.402232458109E+03   -0.33533E+04   -0.30400E+04  6292   0.864E+02
DAV:   3    -0.553306562843E+03   -0.95554E+03   -0.76624E+03  8446   0.363E+02
DAV:   4    -0.701624800808E+03   -0.14832E+03   -0.14467E+03  8032   0.150E+02
DAV:   5    -0.710524593615E+03   -0.88998E+01   -0.88433E+01 10080   0.428E+01
DAV:   6    -0.711155734578E+03   -0.63114E+00   -0.62935E+00 11064   0.813E+00    0.353E+01
DAV:   7    -0.645550142177E+03    0.65606E+02   -0.14424E+01  7064   0.225E+01    0.228E+01
DAV:   8    -0.647744939068E+03   -0.21948E+01   -0.19474E+01  7472   0.219E+01    0.108E+01
DAV:   9    -0.647981602388E+03   -0.23666E+00   -0.21337E+00  8312   0.712E+00    0.889E+00
DAV:  10    -0.648692849753E+03   -0.71125E+00   -0.30687E+00  8888   0.712E+00    0.390E+00
DAV:  11    -0.648956833810E+03   -0.26398E+00   -0.49822E-01  9720   0.278E+00    0.247E+00
DAV:  12    -0.649029989728E+03   -0.73156E-01   -0.52616E-01  7728   0.348E+00    0.963E-01
DAV:  13    -0.649057347685E+03   -0.27358E-01   -0.84049E-02  8464   0.127E+00    0.719E-01
DAV:  14    -0.649078139050E+03   -0.20791E-01   -0.20694E-02 10504   0.595E-01    0.506E-01
DAV:  15    -0.649093427553E+03   -0.15289E-01   -0.70990E-03 10480   0.430E-01    0.319E-01
DAV:  16    -0.649100271647E+03   -0.68441E-02   -0.39720E-03 10320   0.398E-01    0.163E-01
DAV:  17    -0.649101661493E+03   -0.13898E-02   -0.16039E-03  8928   0.201E-01    0.860E-02
DAV:  18    -0.649101993372E+03   -0.33188E-03   -0.50150E-04  8584   0.965E-02    0.602E-02
DAV:  19    -0.649102168171E+03   -0.17480E-03   -0.13030E-04  7464   0.531E-02    0.413E-02
DAV:  20    -0.649102290894E+03   -0.12272E-03   -0.55654E-05  6312   0.402E-02    0.343E-02
DAV:  21    -0.649102442660E+03   -0.15177E-03   -0.39829E-05  6208   0.417E-02    0.296E-02
DAV:  22    -0.649102592537E+03   -0.14988E-03   -0.49499E-05  6040   0.453E-02    0.265E-02
DAV:  23    -0.649102875362E+03   -0.28282E-03   -0.18361E-04  7392   0.105E-01    0.197E-02
DAV:  24    -0.649103067811E+03   -0.19245E-03   -0.31864E-04  8000   0.118E-01    0.132E-02
DAV:  25    -0.649103140902E+03   -0.73091E-04   -0.23087E-04  7448   0.102E-01    0.705E-03
DAV:  26    -0.649103148436E+03   -0.75345E-05   -0.55345E-05  5232   0.312E-02    0.522E-03
DAV:  27    -0.649103150827E+03   -0.23906E-05   -0.13919E-05  4216   0.160E-02
   1 F= -.64910315E+03 E0= -.64910315E+03  d E =-.276949E-45  mag=    24.0000

Ge5F12, as DFT relaxed it:
P21/c; a 8.316, b 7.555, c 7.661, α 90.0, β 93.8, γ 90.0
Ge 4e 0.299 0.561 0.882
Ge 2b 0.500 0.000 0.000
Ge 4e 0.100 0.137 0.828
F 4e 0.164 0.061 0.618
F 4e 0.453 0.865 0.816
F 4e 0.360 0.166 0.911
F 4e 0.125 0.788 0.340
F 4e 0.151 0.120 0.266
F 4e 0.334 0.897 0.111
Ge has 2 to 6 F at 1.76–2.14 Å (uncounted ones from 2.23).

The relaxation of Ge5F12 on the coarser k-mesh, printed by the script:
step   energy/eV  volume/Å³  force/(eV/Å)  pressure/GPa  cycles
   1  -281.07623    526.595        0.1532        -0.936      12
   2  -281.15786    516.133        0.1626        -0.541      14
   3  -281.25878    499.403        0.1213        -0.348      13
   4  -281.31212    481.913        0.1034         0.066      17
   5  -281.31448    478.517        0.0481         0.058      13
   6  -281.31913    480.701        0.0304         0.086      12
   7  -281.31482    484.987        0.0397        -0.115      14
   8  -281.31978    482.425        0.0114        -0.164      13
   9  -281.32034    480.242        0.0184         0.039      12

VASP's OSZICAR for Ge5F12, on the final 3×3×3 k-mesh:
       N       E                     dE             d eps       ncg     rms          rms(c)
DAV:   1    -0.281299859163E+03   -0.28130E+03   -0.59112E+00  5152   0.243E+01    0.214E+00
DAV:   2    -0.281319540518E+03   -0.19681E-01   -0.10199E+00  6000   0.973E+00    0.272E+00
DAV:   3    -0.281327324761E+03   -0.77842E-02   -0.10014E-01  5768   0.219E+00    0.241E+00
DAV:   4    -0.281319344147E+03    0.79806E-02   -0.68991E-02  5304   0.570E+00    0.110E+00
DAV:   5    -0.281319856603E+03   -0.51246E-03   -0.23090E-02  5816   0.202E+00    0.366E-01
DAV:   6    -0.281318441198E+03    0.14154E-02   -0.41287E-03  6032   0.131E+00    0.208E-01
DAV:   7    -0.281318171537E+03    0.26966E-03   -0.23383E-03  6960   0.713E-01    0.170E-01
DAV:   8    -0.281318245147E+03   -0.73610E-04   -0.17546E-03  6592   0.257E-01    0.105E-01
DAV:   9    -0.281318246810E+03   -0.16625E-05   -0.25955E-04  5232   0.128E-01    0.747E-02
DAV:  10    -0.281318202489E+03    0.44320E-04   -0.30668E-05  3000   0.142E-01    0.371E-02
DAV:  11    -0.281318192691E+03    0.97981E-05   -0.15517E-05  2896   0.757E-02
   1 F= -.28131819E+03 E0= -.28131819E+03  d E =-.227981E-32

Ge3F8, as DFT relaxed it:
P21/c; a 4.858, b 5.052, c 12.600, α 90.0, β 112.0, γ 90.0
Ge 4e 0.626 0.910 0.668
Ge 2a 0.000 0.500 0.500
F 4e 0.219 0.805 0.557
F 4e 0.667 0.687 0.462
F 4e 0.015 0.556 0.361
F 4e 0.589 0.582 0.748
Ge has 3 or 6 F at 1.78–2.02 Å.

The relaxation of Ge3F8 on the coarser k-mesh, printed by the script:
step   energy/eV  volume/Å³  force/(eV/Å)  pressure/GPa  cycles
   1  -178.54709     310.89         0.167        -0.269      30
   2  -178.61077    304.711        0.1761        -0.773      13
   3  -178.68678    294.661        0.1812        -0.108      13
   4  -178.71319    286.336        0.1187         0.482      13
   5   -178.7004    280.812        0.0666          0.69      11
   6  -178.70546     280.61        0.0412          0.57      12
   7  -178.71446     282.98        0.0268          0.51      12
   8  -178.71615     282.98         0.029          0.27      29
   9  -178.71797    288.676        0.0229        -0.107      14
  10  -178.71948    286.915        0.0187        -0.007      12
  11  -178.72059    288.009        0.0081        -0.203      12
  12  -178.72086    286.763        0.0103        -0.087      12

VASP's OSZICAR for Ge3F8, on the final 5×5×2 k-mesh:
       N       E                     dE             d eps       ncg     rms          rms(c)
DAV:   1    -0.178710255511E+03   -0.17871E+03   -0.39180E+00  6236   0.243E+01    0.188E+00
DAV:   2    -0.178722202143E+03   -0.11947E-01   -0.61980E-01  7216   0.937E+00    0.278E+00
DAV:   3    -0.178728338567E+03   -0.61364E-02   -0.41591E-02  6930   0.163E+00    0.279E+00
DAV:   4    -0.178727832659E+03    0.50591E-03   -0.26147E-03  7080   0.943E-01    0.290E+00
DAV:   5    -0.178732722626E+03   -0.48900E-02   -0.58355E-02  6450   0.872E+00    0.249E+00
DAV:   6    -0.178751162952E+03   -0.18440E-01   -0.44293E-02  6720   0.476E+00    0.341E+00
DAV:   7    -0.178746252927E+03    0.49100E-02   -0.14025E-02  7104   0.171E+00    0.313E+00
DAV:   8    -0.178748025853E+03   -0.17729E-02   -0.17158E-03  7288   0.818E-01    0.325E+00
DAV:   9    -0.178742882630E+03    0.51432E-02   -0.24540E-03  6432   0.127E+00    0.293E+00
DAV:  10    -0.178737802708E+03    0.50799E-02   -0.18004E-03  6440   0.126E+00    0.261E+00
DAV:  11    -0.178735307537E+03    0.24952E-02   -0.10343E-03  6498   0.771E-01    0.243E+00
DAV:  12    -0.178735483273E+03   -0.17574E-03   -0.38629E-04  6936   0.155E-01    0.244E+00
DAV:  13    -0.178735756098E+03   -0.27283E-03   -0.12626E-05  3410   0.925E-02    0.246E+00
DAV:  14    -0.178733715948E+03    0.20402E-02   -0.38633E-04  6256   0.596E-01    0.234E+00
DAV:  15    -0.178730393433E+03    0.33225E-02   -0.16885E-03  6480   0.111E+00    0.213E+00
DAV:  16    -0.178727889640E+03    0.25038E-02   -0.14963E-03  6488   0.101E+00    0.200E+00
DAV:  17    -0.178727076149E+03    0.81349E-03   -0.58526E-04  7368   0.428E-01    0.199E+00
DAV:  18    -0.178726981403E+03    0.94746E-04   -0.25056E-04  6360   0.102E-01    0.202E+00
DAV:  19    -0.178726467958E+03    0.51344E-03   -0.82140E-05  5064   0.273E-01    0.196E+00
DAV:  20    -0.178722786632E+03    0.36813E-02   -0.68814E-03  6360   0.251E+00    0.147E+00
DAV:  21    -0.178722144387E+03    0.64224E-03   -0.18854E-03  6752   0.777E-01    0.136E+00
DAV:  22    -0.178721706798E+03    0.43759E-03   -0.64881E-04  6312   0.724E-01    0.108E+00
DAV:  23    -0.178721377318E+03    0.32948E-03   -0.86897E-04  6384   0.820E-01    0.697E-01
DAV:  24    -0.178721294799E+03    0.82519E-04   -0.72635E-04  7668   0.520E-01    0.482E-01
DAV:  25    -0.178721326369E+03   -0.31570E-04   -0.48749E-04  7880   0.218E-01    0.308E-01
DAV:  26    -0.178721346111E+03   -0.19743E-04   -0.13135E-04  6060   0.754E-02    0.259E-01
DAV:  27    -0.178721348008E+03   -0.18963E-05   -0.10191E-05  3000   0.322E-02
   1 F= -.17872135E+03 E0= -.17872135E+03  d E =-.138037E-17
